# The study of a defect in HSE06 for S1: ZrBClO3

Its self-consistent runs, the preliminary ones and those for corrections included. Energies and band edges depend on the cutoff and k-points, and different programs and functionals share no zero. A gap that is reported also takes in k-points off these meshes
| Program | Functional | Cutoff (eV) | Cell | Å³/atom | k-points | Energy (eV) | Band edges on its mesh (eV) | Pressure (GPa) | Largest force (eV/Å) |
| --- | --- | --- | --- | --- | --- | --- | --- | --- | --- |
| Our DFT code | r2scan+rvv10 | 500 | Zr4B4O12Cl4 | 14.894 | 12 | −28589.42952 | 3.8818 8.1575 | 0.048 | 0.1000 |
| Our DFT code | r2scan+rvv10 | 500 | Zr4B4O12Cl4 | 14.870 | 12 | −28589.43051 | 3.9004 8.1820 | 0.001 | 0.0041 |
| Our DFT code | r2scan+rvv10 | 500 | Zr4B4O12Cl4 | 14.870 | 30 | −28589.43048 | 3.9004 8.1887 | 0.001 | 0.0041 |
| Our DFT code | r2scan (the frozen core as stored) | 500 | Zr4B4O12Cl4 | 14.870 | 12 | −28601.87311 | 3.9050 8.2007 | 0.784 | 0.0493 |
| Our DFT code | r2scan (the frozen core as stored) | 500 | Zr4B4O12Cl4 | 14.870 | 30 | −28601.87307 | 3.9050 8.2069 | 0.784 | 0.0493 |
| Our DFT code | r2scan (the frozen core as stored) | 500 | Zr4B4O12Cl4 | 14.870 | 30 | −28601.87307 | 3.9050 8.2069 |  |  |
| Our DFT code | hse06 (the frozen core as stored) | 500 | Zr4B4O12Cl4 | 14.870 | 8 | −28531.77750 | 3.2126 8.5750 |  |  |
| Our DFT code | r2scan (the frozen core as stored) | 500 | Zr4B4O12Cl4 | 14.870 | 16 | −28601.87308 | 3.9050 8.2007 | 0.784 | 0.0493 |
| VASP | r2scan | 420 | Zr4B4O12Cl4 | 14.870 | 16 | −286.31149 |  | −0.588 | 0.0929 |
| VASP | r2scan+rvv10 | 420 | Zr4B4O12Cl4 | 14.870 | 16 | −281.97720 |  | −1.395 | 0.0978 |
| Our DFT code | r2scan | 500 | Zr4B4O12Cl4 | 14.870 | 12 | −28601.85475 | 3.9094 8.2044 | 0.851 | 0.0391 |
| Our DFT code | r2scan | 500 | Zr4B4O12Cl4 | 14.870 | 30 | −28601.85471 | 3.9094 8.2106 | 0.851 | 0.0391 |
| Our DFT code | r2scan | 500 | Zr4B4O12Cl4 | 14.870 | 12 | −28601.85475 | 3.9094 8.2044 |  |  |
| Our DFT code | r2scan | 500 | Zr4B4O12Cl4 | 14.870 | 19 | −28601.85475 | 3.9094 8.2043 |  |  |

Its other runs
| Program | Run | Functional | Cutoff or basis | Atoms | k-mesh | Charge | Energy (eV) | Levels round the gap (eV) |
| --- | --- | --- | --- | --- | --- | --- | --- | --- |
| VASP | supercell | pbesol | 420 eV | 48 | one point |  | −399.40312 | 1.258 1.422 5.373 5.478 |
| VASP | supercell | pbesol | 420 eV | 47 | one point | +1 | −398.31055 | 1.063 1.219 5.176 5.260 |
| VASP | supercell | pbesol | 420 eV | 47 | one point | -1 | −387.91742 | 1.218 5.154 5.299 5.368 |
| VASP | supercell | pbesol | 420 eV | 47 | one point | -1 | −387.91499 | 1.221 5.149 5.296 5.364 |
| VASP | supercell | pbesol | 420 eV | 47 | one point |  | −393.16402 | 1.249 5.128 5.235 5.322; 1.068 1.248 5.305 5.382 |
| VASP | supercell | pbesol | 420 eV | 47 | one point |  | −393.16356 | 1.251 5.128 5.228 5.313; 1.077 1.250 5.295 5.369 |
| VASP | supercell | r2scan+rvv10 | 420 eV | 48 | one point |  | −563.95045 | 0.976 1.135 5.570 5.679 |
| VASP | supercell | r2scan+rvv10 | 420 eV | 47 | one point | +1 | −558.37043 | 0.783 0.945 5.378 5.408 |
| VASP | supercell distorted for a carrier | pbesol | 420 eV | 47 | one point | +1 | −397.78170 | 1.153 1.289 4.287 4.952 |
| VASP | supercell distorted for a carrier | pbesol | 420 eV | 47 | one point | +1 | −397.91511 | 1.136 1.269 4.575 5.118 |
| VASP | supercell distorted for a carrier | r2scan+rvv10 | 420 eV | 47 | one point | +1 | −557.79153 | 0.884 1.012 4.325 5.078 |
| VASP | supercell distorted for a carrier | r2scan+rvv10 | 420 eV | 47 | one point | +1 | −557.95043 | 0.874 0.994 4.645 5.133 |
| VASP | supercell | pbesol | 420 eV | 47 | one point | +1 | −398.31364 | 1.057 1.221 5.176 5.261 |
| VASP | supercell | pbesol | 420 eV | 47 | one point | +1 | −398.31075 | 1.053 1.227 5.185 5.264 |
| VASP | supercell | hse06 | 420 eV | 47 | one point | +1 | −461.13379 | 0.129 0.258 5.779 5.821 |
| VASP | supercell | hse06 | 420 eV | 48 | one point |  | −462.92068 | 0.303 0.442 5.971 6.082 |
| VASP | supercell | hse06 | 420 eV | 47 | one point |  | −455.89981 | 0.266 4.551 5.764 5.889; 0.090 0.266 5.775 5.899 |
